# Thermal conductivity of the lattice: LiInAgAuI6, polymorph S79

The nominal charges in LiInAgAuI6 are Li +1, In +3, Ag +1, Au +1 and I -1.

Thermal conductivity of the lattice of polymorph S79, from three-phonon and isotope scattering in the learned potential (phono3py, relaxation times, with the terms between branches)
| T (K) | Mean over directions (W/(m K)) | Share from coherence between branches |
| --- | --- | --- |
| 100 | 0.240 | 34% |
| 200 | 0.182 | 56% |
| 300 | 0.164 | 67% |
| 600 | 0.151 | 82% |
| 900 | 0.149 | 88% |

At 300 K, in W/(m K)
| Mean | Error bar | Along a | Along b | Along c | Mean with 30 nm grains |
| --- | --- | --- | --- | --- | --- |
| 0.164 | ±0.003 | 0.201 | 0.158 | 0.144 | 0.158 |

Sources of the error bar of S79, added in quadrature
| Source | Arithmetic | Change (W/(m K)) |
| --- | --- | --- |
| Mesh, carried on to an endless one | (0.164 − 0.164)/(∛(160/48) − 1) | 0.000 |
| Range of the constants | 0.161 − 0.164 | −0.003 |

The conductivity of S79 by mesh, at 300 K in W/(m K)
| Run | Wave vectors | Of those, on the line through Γ along the cell's longest repeat | Along that repeat | Along a | Along b | Along c | Mean | Largest share of the particle part in one mode and its images |
| --- | --- | --- | --- | --- | --- | --- | --- | --- |
| Main | 160 | 2 | 0.144 | 0.201 | 0.158 | 0.144 | 0.164 | 3% |
| Second run | 189 | 3 | 0.156 | 0.200 | 0.158 | 0.156 | 0.168 | 4% |

Diffusivity κ/C and effusivity √(κC) of S79, from the mean conductivity and the harmonic heat capacity
| T (K) | κ (W/(m K)) | C (MJ/(m³ K)) | Diffusivity (mm²/s) | Effusivity (W √s/(m² K)) |
| --- | --- | --- | --- | --- |
| 100 | 0.240 | 0.925 | 0.259 | 470 |
| 300 | 0.164 | 1.11 | 0.149 | 430 |
| 600 | 0.151 | 1.13 | 0.133 | 410 |

The modes of S79 at 300 K, with medians weighted by the heat carried as particles
| Median frequency (THz) | Speed (km/s) | Lifetime (ps) | Mean free path (nm) |
| --- | --- | --- | --- |
| 0.5 | 0.64 | 4.5 | 2.8 |

Anharmonicity of S79
| T (K) | Width ÷ frequency, capped at 100%, mean by heat capacity | Heat capacity in overdamped modes | Anharmonic share of the rms force |
| --- | --- | --- | --- |
| 100 | 2.5% | 0.0% | 23% |
| 300 | 7.3% | 0.0% | 46% |
| 600 | 14.6% | 0.2% | 76% |

Limits and warnings
The bar is the mean's alone, and covers the mesh and the range of the third-order constants, but those constants weren't tested against DFT for S79. It doesn't cover the harmonic supercell's size, four-phonon scattering, the shift of frequencies with temperature or defects, which may matter more.

The formula for the coherence counts beating within one layer, chain or molecular unit as flow, even where no force joins that unit to the next. So it can overstate the conductivity across weak bonds, and with it the mean, which the bar doesn't cover.
In S79 46% of the rms force at 300 K isn't harmonic, so its values at that temperature and above are rough.
No separate long-range electric term is added to the phonons, so the splitting of longitudinal from transverse optical modes is missing at Γ and rough near it.
The values are for a perfect crystal, and assume that the phase survives at each temperature.

Wall time and hardware
The test of anharmonicity, the third-order constants and phono3py's three runs, in the learned potential, for S79 (40 atoms in the cell): 1,757 s on one H100 and 20 CPU cores, both shared with up to five other calculations.


These are the first run's values. A later calculation replaces them, with sampled wave vectors in place of the mesh and damped
  oscillators in place of Lorentzian lines. The Lorentzians overstate the terms between branches, most of all when hot, which the
  bars here don't cover.

Further known sources of error: the mesh of k-points or wave vectors; the Lorentzian lines, which overstate the terms between branches.
